# Self-consistent phonons for KBO2: K3CrB2O6

Its self-consistent runs, the preliminary ones and those for corrections included. Energies and band edges depend on the cutoff and k-points, and different programs and functionals share no zero. A gap that is reported also takes in k-points off these meshes
| Program | Functional | Cutoff (eV) | Cell | Å³/atom | k-points | Energy (eV) | Band edges on its mesh (eV) | Pressure (GPa) | Largest force (eV/Å) |
| --- | --- | --- | --- | --- | --- | --- | --- | --- | --- |
| Our DFT code | r2scan+rvv10 | 500 | K6B6O12 | 13.762 | 8 | −17036.59371 | 3.3336 8.1597 | 0.247 | 0.1290 |
| Our DFT code | r2scan+rvv10 | 500 | K6B6O12 | 13.782 | 8 | −17036.59494 | 3.3235 8.1439 | −0.013 | 0.0074 |
| Our DFT code | r2scan+rvv10 | 500 | K6B6O12 | 13.782 | 26 | −17036.59490 | 3.3235 8.1439 | −0.013 | 0.0074 |
| Our DFT code | r2scan+rvv10 | 500 | K6B6O12 | 13.782 | 8 | −17036.59486 | 3.2633 8.3982 | −0.013 | 0.0076 |
| Our DFT code | r2scan+rvv10 | 500 | K12B12O24 | 14.738 | 4 | −34065.14856 | 3.1003 7.4516 | 1.451 | 9.1607 |
| Our DFT code | r2scan+rvv10 | 500 | K12B12O24 | 14.738 | 4 | −34067.82773 | 3.1245 7.4885 | −1.290 | 9.2767 |
| Our DFT code | r2scan+rvv10 | 500 | K12B12O24 | 14.738 | 4 | −34067.02231 | 3.2749 7.3696 | −1.461 | 4.8862 |
| Our DFT code | r2scan+rvv10 | 500 | K12B12O24 | 14.738 | 4 | −34067.48183 | 3.0034 7.2568 | −3.349 | 4.9692 |
| Our DFT code | r2scan+rvv10 | 500 | K12B12O24 | 14.738 | 4 | −34066.44819 | 3.1252 7.5670 | 0.672 | 5.7058 |
| Our DFT code | r2scan+rvv10 | 500 | K12B12O24 | 14.738 | 4 | −34067.40873 | 3.1575 7.2519 | −1.938 | 4.8332 |
| Our DFT code | r2scan+rvv10 | 500 | K12B12O24 | 14.738 | 4 | −34066.11964 | 3.2924 7.1631 | −1.032 | 6.1089 |
| Our DFT code | r2scan+rvv10 | 500 | K12B12O24 | 14.738 | 4 | −34067.58387 | 3.0783 7.4177 | −1.636 | 5.8375 |
| Our DFT code | r2scan+rvv10 | 500 | K12B12O24 | 14.738 | 4 | −34067.26040 | 3.0950 7.4903 | −1.421 | 8.1154 |
| Our DFT code | r2scan+rvv10 | 500 | K12B12O24 | 14.738 | 4 | −34068.38305 | 3.2938 7.4497 | −3.023 | 5.8130 |
| Our DFT code | r2scan+rvv10 | 500 | K12B12O24 | 14.738 | 4 | −34067.77966 | 3.1822 7.4626 | −1.303 | 6.0527 |
| Our DFT code | r2scan+rvv10 | 500 | K12B12O24 | 14.738 | 4 | −34065.41127 | 3.2347 7.3780 | −0.893 | 6.3076 |
| Our DFT code | r2scan+rvv10 | 500 | K12B12O24 | 14.738 | 4 | −34066.56212 | 3.5450 7.4202 | −1.932 | 6.9266 |
| Our DFT code | r2scan+rvv10 | 500 | K12B12O24 | 14.738 | 4 | −34065.83275 | 3.3117 7.4423 | 1.575 | 7.3340 |
